# Optical properties: CuBPbBr7, polymorph S11

The nominal charges in CuBPbBr7 are Cu +2, B +3, Pb +2 and Br -1.

Optical properties of CuBPbBr7 in polymorph S11
Structure: S11 (P1), 20 atoms
Spins: parallel, the lowest order found in this cell; U − J: Cu 3.1 eV, as calculated in VASP for this composition, chosen within the range tried to match HSE06's moment
Method: independent electrons in r²SCAN+rVV10+U, shifted by 0.71 eV to HSE06's gap
Left out: excitons, local fields (not in the ±; a field response has them), transitions that need a phonon, spin–orbit coupling in the spectrum, bands over 25 eV up, transitions within an open shell
Not converged: absorption just above the edge, and so its onset and a film's efficiency
Not in the ±: the shift gives a least direct gap of 1.97 eV, above HSE06's own 1.90 at its few points (S11 (P1))


VASP, diagonal of the static dielectric tensor before the shift (principal values and birefringence use the whole tensor)
     E(ev)        X           Y           Z
    0.000000    4.136729    4.577322    4.382810

VASP, HSE06's levels at the band edges (eV)
 spin component 1
 k-point     1 :       0.0000    0.0000    0.0000
  band No.  band energies     occupation
     87      -0.6886      1.00000
     88      -0.5371      1.00000
     89       3.5223      0.00000
     90       3.7300      0.00000
 spin component 2
 k-point     3 :       0.0000    0.5000    0.0000
  band No.  band energies     occupation
     85      -0.7777      1.00000
     86      -0.6763      1.00000
     87       1.2249      0.00000
     88       1.2457      0.00000

Direct transitions in r²SCAN+rVV10+U, with oscillator strengths f along x, y, z
lowest: 1.253 eV at (0.071, 0.5, 0.25) in spin 2, (Br p 76% and Pb s 22%) → (Cu d 68% and Br p 30%), f = 0.0000, 0.0006, 0.0000
lowest with f ≥ 0.05: 2.031 eV at (0.071, 0.5, 0.25) in spin 2, (Br p 84% and Cu d 15%) → (Cu d 68% and Br p 30%), f = 0.0013, 0.0530, 0.0002

First and highest prominent peaks of the mean ε₂ below 12 eV
3.48 eV: 1.19, Br p → Cu d 56% and Br p → Br p 32%
5.88 eV: 6.38, Br p → Pb p 36% and Br p → Br p 24%
10.94 eV: 4.87, Br p → Br d 25% and Br p → Br p 22%

Gap within each spin, in r²SCAN+U and in HSE06, both at 500 eV on a 3×2×1 mesh plus the band edges' points, with no rVV10 (eV)
spin 1: 3.02, 3.54
spin 2: 1.19, 1.90

Colour of daylight after 10 µm (CIELAB)
after the shift: L* 67, a* 48, b* 114
with no shift: L* 0, a* 0, b* 0

Values (± is the change between k-meshes, and at least the last digit)
Gap in r²SCAN+rVV10+U (eV): 1.05
Gap in HSE06 (eV): 1.76 ± 0.01
Least direct gap after the shift (eV): 1.97 ± 0.01
Gap in HSE06 with r²SCAN+U's spin–orbit change (eV): 1.73 ± 0.01
Mean electronic permittivity after the shift: 4.02 ± 0.01
Most that the missing bands could add to it, by the sum rule: 0.16
Mean permittivity with no shift: 4.37
Mean index at 1064 nm: 2.031 ± 0.001
Birefringence at 1064 nm without local fields: 0.171 ± 0.001
Energy at which absorption first reaches 1 per µm (eV): 2.57 ± 0.04
Absorption 0.5 eV above the least direct gap (1/µm): 0.7 ± 0.1
Ideal solar efficiency of a 500 nm film (%): 8.9 ± 0.1
Solar limit of a perfect absorber with the same gap (%): 27.9 ± 0.1



Wall time and hardware
r²SCAN+rVV10+U, self-consistent (for the spectrum), in VASP at 600 eV, 20 atoms of S11 (P1), 14 k-points, 106 bands: 876 s on 16 CPU cores (AMD EPYC)
r²SCAN+rVV10+U, dielectric function at the held density (for the spectrum), in VASP at 600 eV, 20 atoms of S11 (P1), 10 k-points, 272 bands: 632 s on 16 CPU cores (AMD EPYC)
r²SCAN+rVV10+U, dielectric function at the held density (for the spectrum), in VASP at 600 eV, 20 atoms of S11 (P1), 35 k-points, 272 bands: 2144 s on 16 CPU cores (AMD EPYC)
r²SCAN+rVV10+U, dipoles at single k-points at the held density (for the spectrum), in VASP at 600 eV, 20 atoms of S11 (P1), 3 k-points, 128 bands: 173 s on 16 CPU cores (AMD EPYC)
r²SCAN+U, self-consistent (for HSE06's gap), in VASP at 500 eV, 20 atoms of S11 (P1), 4 k-points, 108 bands: 200 s on 16 CPU cores (AMD EPYC)
r²SCAN+U, continued with the band edges' points (for HSE06's gap), in VASP at 500 eV, 20 atoms of S11 (P1), 4 k-points, 106 bands: 107 s on 16 CPU cores (AMD EPYC)
HSE06, self-consistent from converged r²SCAN+U orbitals (for HSE06's gap), in VASP at 500 eV, 20 atoms of S11 (P1), 4 k-points, 96 bands: 1051 s on 16 CPU cores (AMD EPYC)
r²SCAN+U, self-consistent (for the error bar of HSE06's gap), in VASP at 500 eV, 20 atoms of S11 (P1), 4 k-points, 106 bands: 86 s on 16 CPU cores (AMD EPYC)
r²SCAN+U, continued with the band edges' points (for the error bar of HSE06's gap), in VASP at 500 eV, 20 atoms of S11 (P1), 4 k-points, 106 bands: 58 s on 16 CPU cores (AMD EPYC)
HSE06, self-consistent from converged r²SCAN+U orbitals (for the error bar of HSE06's gap), in VASP at 500 eV, 20 atoms of S11 (P1), 4 k-points, 96 bands: 390 s on 16 CPU cores (AMD EPYC)
r²SCAN+U, self-consistent (for the spin–orbit change), in VASP at 500 eV, 20 atoms of S11 (P1), 4 k-points, 108 bands: 132 s on 16 CPU cores (Intel(R) Xeon(R) Processor)
r²SCAN+U, continued with the band edges' points (for the spin–orbit change), in VASP at 500 eV, 20 atoms of S11 (P1), 4 k-points, 106 bands: 85 s on 16 CPU cores (Intel(R) Xeon(R) Processor)
Rough PBE+U steps, only to start the orbitals of spinors (for the spin–orbit change), in VASP at 500 eV, 20 atoms of S11 (P1), 6 k-points, 212 bands: 107 s on 16 CPU cores (Intel(R) Xeon(R) Processor)
r²SCAN+U with spin–orbit coupling, self-consistent (for the spin–orbit change), in VASP at 500 eV, 20 atoms of S11 (P1), 6 k-points, 212 bands: 1057 s on 16 CPU cores (Intel(R) Xeon(R) Processor)
r²SCAN+U with spin–orbit coupling, continued with the band edges' points (for the spin–orbit change), in VASP at 500 eV, 20 atoms of S11 (P1), 6 k-points, 212 bands: 266 s on 16 CPU cores (Intel(R) Xeon(R) Processor)

Further known sources of error: the limited number of empty bands.
